# Phonons of F1-1 in DFT: SrEuCdSe3O9

Calculated with VASP (r²SCAN+rVV10) and phonopy.

## The displacements

| Run | Atom | Displacement (Å) | Energy above the undisplaced cell (meV) | Restoring force over displacement (eV/Å²) | Electronic steps |
| --- | --- | --- | --- | --- | --- |
| 1 | O 1 | 0.0200 0.0000 −0.0000 | 2.30 | 11.731 | 29 |
| 2 | O 1 | 0.0084 0.0182 −0.0000 | 2.95 | 14.947 | 29 |
| 3 | O 1 | 0.0030 0.0011 0.0197 | 2.36 | 11.291 | 29 |
| 4 | O 2 | 0.0200 0.0000 −0.0000 | 0.72 | 3.499 | 29 |
| 5 | O 2 | 0.0084 0.0182 −0.0000 | 1.23 | 6.449 | 29 |
| 6 | O 2 | 0.0030 0.0011 0.0197 | 5.20 | 25.415 | 29 |
| 7 | O 3 | 0.0200 0.0000 −0.0000 | 4.36 | 22.407 | 29 |
| 8 | O 3 | 0.0084 0.0182 −0.0000 | 1.06 | 5.370 | 29 |
| 9 | O 3 | 0.0030 0.0011 0.0197 | 1.82 | 8.993 | 29 |
| 10 | O 4 | 0.0200 0.0000 −0.0000 | 0.63 | 3.568 | 29 |
| 11 | O 4 | 0.0084 0.0182 −0.0000 | 1.25 | 6.628 | 29 |
| 12 | O 4 | 0.0030 0.0011 0.0197 | 5.68 | 28.793 | 29 |
| 13 | O 5 | 0.0200 0.0000 −0.0000 | 2.58 | 12.603 | 29 |
| 14 | O 5 | 0.0084 0.0182 −0.0000 | 5.26 | 25.680 | 29 |
| 15 | O 5 | 0.0030 0.0011 0.0197 | 1.23 | 6.124 | 29 |
| 16 | O 6 | 0.0200 0.0000 −0.0000 | 2.48 | 12.751 | 29 |
| 17 | O 6 | 0.0084 0.0182 −0.0000 | 3.27 | 16.632 | 29 |
| 18 | O 6 | 0.0030 0.0011 0.0197 | 2.25 | 10.819 | 29 |
| 19 | O 7 | 0.0200 0.0000 −0.0000 | 2.63 | 13.286 | 29 |
| 20 | O 7 | 0.0084 0.0182 −0.0000 | 5.60 | 28.654 | 29 |
| 21 | O 7 | 0.0030 0.0011 0.0197 | 1.21 | 6.095 | 29 |
| 22 | O 8 | 0.0200 0.0000 −0.0000 | 1.42 | 7.128 | 29 |
| 23 | O 8 | 0.0084 0.0182 −0.0000 | 3.73 | 19.357 | 29 |
| 24 | O 8 | 0.0030 0.0011 0.0197 | 2.49 | 12.429 | 29 |
| 25 | O 9 | 0.0200 0.0000 −0.0000 | 2.16 | 11.336 | 29 |
| 26 | O 9 | 0.0084 0.0182 −0.0000 | 1.54 | 7.747 | 29 |
| 27 | O 9 | 0.0030 0.0011 0.0197 | 4.41 | 22.559 | 29 |
| 28 | O 10 | 0.0200 0.0000 −0.0000 | 4.23 | 20.720 | 29 |
| 29 | O 10 | 0.0084 0.0182 −0.0000 | 0.92 | 5.162 | 29 |
| 30 | O 10 | 0.0030 0.0011 0.0197 | 1.84 | 9.109 | 29 |
| 31 | O 11 | 0.0200 0.0000 −0.0000 | 1.49 | 6.898 | 29 |
| 32 | O 11 | 0.0084 0.0182 −0.0000 | 3.98 | 20.245 | 29 |
| 33 | O 11 | 0.0030 0.0011 0.0197 | 2.65 | 13.320 | 29 |
| 34 | O 12 | 0.0200 0.0000 −0.0000 | 2.32 | 11.643 | 29 |
| 35 | O 12 | 0.0084 0.0182 −0.0000 | 1.56 | 7.617 | 29 |
| 36 | O 12 | 0.0030 0.0011 0.0197 | 4.55 | 21.617 | 29 |
| 37 | O 13 | 0.0200 0.0000 −0.0000 | 2.63 | 12.799 | 29 |
| 38 | O 13 | 0.0084 0.0182 −0.0000 | 2.80 | 13.523 | 29 |
| 39 | O 13 | 0.0030 0.0011 0.0197 | 2.26 | 11.568 | 29 |
| 40 | O 14 | 0.0200 0.0000 −0.0000 | 1.02 | 4.545 | 29 |
| 41 | O 14 | 0.0084 0.0182 −0.0000 | 1.58 | 7.191 | 29 |
| 42 | O 14 | 0.0030 0.0011 0.0197 | 4.80 | 23.874 | 29 |
| 43 | O 15 | 0.0200 0.0000 −0.0000 | 4.50 | 22.989 | 29 |
| 44 | O 15 | 0.0084 0.0182 −0.0000 | 1.12 | 5.668 | 29 |
| 45 | O 15 | 0.0030 0.0011 0.0197 | 2.16 | 10.371 | 29 |
| 46 | O 16 | 0.0200 0.0000 −0.0000 | 0.77 | 3.760 | 29 |
| 47 | O 16 | 0.0084 0.0182 −0.0000 | 1.40 | 6.654 | 29 |
| 48 | O 16 | 0.0030 0.0011 0.0197 | 4.97 | 25.516 | 29 |
| 49 | O 17 | 0.0200 0.0000 −0.0000 | 2.93 | 14.736 | 29 |
| 50 | O 17 | 0.0084 0.0182 −0.0000 | 6.19 | 30.296 | 29 |
| 51 | O 17 | 0.0030 0.0011 0.0197 | 1.13 | 5.684 | 29 |
| 52 | O 18 | 0.0200 0.0000 −0.0000 | 3.23 | 15.729 | 29 |
| 53 | O 18 | 0.0084 0.0182 −0.0000 | 4.29 | 21.149 | 29 |
| 54 | O 18 | 0.0030 0.0011 0.0197 | 1.28 | 7.178 | 29 |
| 55 | O 19 | 0.0200 0.0000 −0.0000 | 2.86 | 14.132 | 29 |
| 56 | O 19 | 0.0084 0.0182 −0.0000 | 6.46 | 32.686 | 29 |
| 57 | O 19 | 0.0030 0.0011 0.0197 | 1.08 | 5.747 | 29 |
| 58 | O 20 | 0.0200 0.0000 −0.0000 | 1.28 | 6.858 | 29 |
| 59 | O 20 | 0.0084 0.0182 −0.0000 | 4.06 | 19.897 | 29 |
| 60 | O 20 | 0.0030 0.0011 0.0197 | 2.02 | 10.061 | 29 |
| 61 | O 21 | 0.0200 0.0000 −0.0000 | 2.76 | 13.855 | 29 |
| 62 | O 21 | 0.0084 0.0182 −0.0000 | 1.46 | 7.378 | 29 |
| 63 | O 21 | 0.0030 0.0011 0.0197 | 4.63 | 24.226 | 29 |
| 64 | O 22 | 0.0200 0.0000 −0.0000 | 4.51 | 21.892 | 29 |
| 65 | O 22 | 0.0084 0.0182 −0.0000 | 1.09 | 5.325 | 29 |
| 66 | O 22 | 0.0030 0.0011 0.0197 | 1.88 | 9.613 | 29 |
| 67 | O 23 | 0.0200 0.0000 −0.0000 | 1.30 | 6.505 | 29 |
| 68 | O 23 | 0.0084 0.0182 −0.0000 | 4.45 | 22.164 | 29 |
| 69 | O 23 | 0.0030 0.0011 0.0197 | 2.06 | 10.437 | 29 |
| 70 | O 24 | 0.0200 0.0000 −0.0000 | 2.87 | 14.297 | 30 |
| 71 | O 24 | 0.0084 0.0182 −0.0000 | 1.38 | 6.941 | 29 |
| 72 | O 24 | 0.0030 0.0011 0.0197 | 4.36 | 21.657 | 29 |
| 73 | O 25 | 0.0200 0.0000 −0.0000 | 3.27 | 16.235 | 29 |
| 74 | O 25 | 0.0084 0.0182 −0.0000 | 4.18 | 20.368 | 29 |
| 75 | O 25 | 0.0030 0.0011 0.0197 | 1.44 | 7.002 | 29 |
| 76 | O 26 | 0.0200 0.0000 −0.0000 | 0.67 | 3.535 | 29 |
| 77 | O 26 | 0.0084 0.0182 −0.0000 | 1.25 | 6.623 | 29 |
| 78 | O 26 | 0.0030 0.0011 0.0197 | 4.73 | 22.973 | 29 |
| 79 | O 27 | 0.0200 0.0000 −0.0000 | 4.48 | 22.909 | 30 |
| 80 | O 27 | 0.0084 0.0182 −0.0000 | 1.04 | 5.005 | 29 |
| 81 | O 27 | 0.0030 0.0011 0.0197 | 1.86 | 9.126 | 29 |
| 82 | O 28 | 0.0200 0.0000 −0.0000 | 0.96 | 4.461 | 29 |
| 83 | O 28 | 0.0084 0.0182 −0.0000 | 1.44 | 7.157 | 29 |
| 84 | O 28 | 0.0030 0.0011 0.0197 | 5.06 | 25.600 | 29 |
| 85 | O 29 | 0.0200 0.0000 −0.0000 | 2.65 | 13.215 | 29 |
| 86 | O 29 | 0.0084 0.0182 −0.0000 | 5.43 | 26.339 | 29 |
| 87 | O 29 | 0.0030 0.0011 0.0197 | 1.07 | 5.849 | 29 |
| 88 | O 30 | 0.0200 0.0000 −0.0000 | 2.56 | 13.132 | 29 |
| 89 | O 30 | 0.0084 0.0182 −0.0000 | 2.72 | 14.163 | 29 |
| 90 | O 30 | 0.0030 0.0011 0.0197 | 2.24 | 11.167 | 29 |
| 91 | O 31 | 0.0200 0.0000 −0.0000 | 2.83 | 14.410 | 30 |
| 92 | O 31 | 0.0084 0.0182 −0.0000 | 6.22 | 31.528 | 30 |
| 93 | O 31 | 0.0030 0.0011 0.0197 | 1.26 | 5.601 | 29 |
| 94 | O 32 | 0.0200 0.0000 −0.0000 | 1.32 | 6.454 | 29 |
| 95 | O 32 | 0.0084 0.0182 −0.0000 | 3.86 | 18.577 | 29 |
| 96 | O 32 | 0.0030 0.0011 0.0197 | 1.97 | 9.730 | 29 |
| 97 | O 33 | 0.0200 0.0000 −0.0000 | 3.06 | 15.770 | 29 |
| 98 | O 33 | 0.0084 0.0182 −0.0000 | 1.36 | 7.096 | 29 |
| 99 | O 33 | 0.0030 0.0011 0.0197 | 4.84 | 24.605 | 29 |
| 100 | O 34 | 0.0200 0.0000 −0.0000 | 3.98 | 19.356 | 29 |
| 101 | O 34 | 0.0084 0.0182 −0.0000 | 1.07 | 5.416 | 29 |
| 102 | O 34 | 0.0030 0.0011 0.0197 | 1.97 | 10.197 | 29 |
| 103 | O 35 | 0.0200 0.0000 −0.0000 | 1.30 | 6.412 | 29 |
| 104 | O 35 | 0.0084 0.0182 −0.0000 | 3.82 | 19.666 | 29 |
| 105 | O 35 | 0.0030 0.0011 0.0197 | 1.86 | 9.273 | 29 |
| 106 | O 36 | 0.0200 0.0000 −0.0000 | 2.81 | 13.352 | 29 |
| 107 | O 36 | 0.0084 0.0182 −0.0000 | 1.50 | 7.228 | 29 |
| 108 | O 36 | 0.0030 0.0011 0.0197 | 4.41 | 21.436 | 29 |
| 109 | Se 37 | 0.0200 0.0000 −0.0000 | 6.79 | 33.491 | 29 |
| 110 | Se 37 | 0.0084 0.0182 −0.0000 | 6.99 | 34.623 | 29 |
| 111 | Se 37 | 0.0030 0.0011 0.0197 | 7.33 | 37.257 | 29 |
| 112 | Se 38 | 0.0200 0.0000 −0.0000 | 6.35 | 31.646 | 29 |
| 113 | Se 38 | 0.0084 0.0182 −0.0000 | 7.15 | 35.023 | 29 |
| 114 | Se 38 | 0.0030 0.0011 0.0197 | 7.00 | 35.088 | 29 |
| 115 | Se 39 | 0.0200 0.0000 −0.0000 | 6.31 | 30.889 | 29 |
| 116 | Se 39 | 0.0084 0.0182 −0.0000 | 8.09 | 41.045 | 29 |
| 117 | Se 39 | 0.0030 0.0011 0.0197 | 7.38 | 37.558 | 29 |
| 118 | Se 40 | 0.0200 0.0000 −0.0000 | 6.91 | 33.720 | 29 |
| 119 | Se 40 | 0.0084 0.0182 −0.0000 | 6.76 | 34.258 | 29 |
| 120 | Se 40 | 0.0030 0.0011 0.0197 | 7.16 | 35.907 | 29 |
| 121 | Se 41 | 0.0200 0.0000 −0.0000 | 6.20 | 32.149 | 29 |
| 122 | Se 41 | 0.0084 0.0182 −0.0000 | 6.08 | 30.303 | 29 |
| 123 | Se 41 | 0.0030 0.0011 0.0197 | 7.15 | 36.063 | 29 |
| 124 | Se 42 | 0.0200 0.0000 −0.0000 | 6.57 | 33.427 | 29 |
| 125 | Se 42 | 0.0084 0.0182 −0.0000 | 6.84 | 33.457 | 29 |
| 126 | Se 42 | 0.0030 0.0011 0.0197 | 6.74 | 32.752 | 29 |
| 127 | Se 43 | 0.0200 0.0000 −0.0000 | 6.12 | 31.204 | 29 |
| 128 | Se 43 | 0.0084 0.0182 −0.0000 | 7.29 | 37.746 | 29 |
| 129 | Se 43 | 0.0030 0.0011 0.0197 | 7.11 | 35.713 | 29 |
| 130 | Se 44 | 0.0200 0.0000 −0.0000 | 6.51 | 32.301 | 29 |
| 131 | Se 44 | 0.0084 0.0182 −0.0000 | 7.66 | 37.992 | 29 |
| 132 | Se 44 | 0.0030 0.0011 0.0197 | 7.04 | 34.153 | 29 |
| 133 | Se 45 | 0.0200 0.0000 −0.0000 | 6.83 | 35.160 | 29 |
| 134 | Se 45 | 0.0084 0.0182 −0.0000 | 7.65 | 38.675 | 29 |
| 135 | Se 45 | 0.0030 0.0011 0.0197 | 7.03 | 36.645 | 29 |
| 136 | Se 46 | 0.0200 0.0000 −0.0000 | 6.30 | 32.283 | 29 |
| 137 | Se 46 | 0.0084 0.0182 −0.0000 | 7.40 | 36.587 | 29 |
| 138 | Se 46 | 0.0030 0.0011 0.0197 | 6.62 | 32.460 | 29 |
| 139 | Se 47 | 0.0200 0.0000 −0.0000 | 6.18 | 30.387 | 29 |
| 140 | Se 47 | 0.0084 0.0182 −0.0000 | 7.25 | 37.139 | 29 |
| 141 | Se 47 | 0.0030 0.0011 0.0197 | 6.79 | 34.956 | 29 |
| 142 | Se 48 | 0.0200 0.0000 −0.0000 | 6.47 | 31.452 | 29 |
| 143 | Se 48 | 0.0084 0.0182 −0.0000 | 6.88 | 34.058 | 29 |
| 144 | Se 48 | 0.0030 0.0011 0.0197 | 7.41 | 35.994 | 29 |
| 145 | Sr 49 | 0.0200 0.0000 −0.0000 | 1.62 | 8.148 | 29 |
| 146 | Sr 49 | 0.0084 0.0182 −0.0000 | 1.39 | 7.093 | 29 |
| 147 | Sr 49 | 0.0030 0.0011 0.0197 | 1.55 | 7.764 | 29 |
| 148 | Sr 50 | 0.0200 0.0000 −0.0000 | 1.61 | 7.941 | 29 |
| 149 | Sr 50 | 0.0084 0.0182 −0.0000 | 1.74 | 8.562 | 29 |
| 150 | Sr 50 | 0.0030 0.0011 0.0197 | 1.58 | 7.861 | 29 |
| 151 | Sr 51 | 0.0200 0.0000 −0.0000 | 1.42 | 7.186 | 29 |
| 152 | Sr 51 | 0.0084 0.0182 −0.0000 | 1.73 | 8.848 | 29 |
| 153 | Sr 51 | 0.0030 0.0011 0.0197 | 1.58 | 7.698 | 29 |
| 154 | Sr 52 | 0.0200 0.0000 −0.0000 | 1.55 | 7.670 | 29 |
| 155 | Sr 52 | 0.0084 0.0182 −0.0000 | 1.52 | 7.590 | 29 |
| 156 | Sr 52 | 0.0030 0.0011 0.0197 | 1.53 | 7.867 | 29 |
| 157 | Cd 53 | 0.0200 0.0000 −0.0000 | 1.43 | 7.080 | 29 |
| 158 | Cd 53 | 0.0084 0.0182 −0.0000 | 1.75 | 8.553 | 29 |
| 159 | Cd 53 | 0.0030 0.0011 0.0197 | 1.06 | 4.929 | 29 |
| 160 | Cd 54 | 0.0200 0.0000 −0.0000 | 1.46 | 7.177 | 29 |
| 161 | Cd 54 | 0.0084 0.0182 −0.0000 | 1.77 | 8.686 | 29 |
| 162 | Cd 54 | 0.0030 0.0011 0.0197 | 0.87 | 4.947 | 29 |
| 163 | Cd 55 | 0.0200 0.0000 −0.0000 | 1.19 | 5.956 | 29 |
| 164 | Cd 55 | 0.0084 0.0182 −0.0000 | 1.38 | 6.746 | 29 |
| 165 | Cd 55 | 0.0030 0.0011 0.0197 | 1.24 | 6.207 | 29 |
| 166 | Cd 56 | 0.0200 0.0000 −0.0000 | 1.25 | 6.259 | 29 |
| 167 | Cd 56 | 0.0084 0.0182 −0.0000 | 1.30 | 6.599 | 29 |
| 168 | Cd 56 | 0.0030 0.0011 0.0197 | 1.27 | 6.381 | 29 |
| 169 | Eu 57 | 0.0200 0.0000 −0.0000 | 1.52 | 7.727 | 29 |
| 170 | Eu 57 | 0.0084 0.0182 −0.0000 | 1.44 | 7.391 | 30 |
| 171 | Eu 57 | 0.0030 0.0011 0.0197 | 1.67 | 7.923 | 29 |
| 172 | Eu 58 | 0.0200 0.0000 −0.0000 | 1.52 | 7.347 | 29 |
| 173 | Eu 58 | 0.0084 0.0182 −0.0000 | 1.65 | 8.116 | 29 |
| 174 | Eu 58 | 0.0030 0.0011 0.0197 | 1.59 | 7.967 | 30 |
| 175 | Eu 59 | 0.0200 0.0000 −0.0000 | 1.58 | 7.607 | 29 |
| 176 | Eu 59 | 0.0084 0.0182 −0.0000 | 1.93 | 9.249 | 29 |
| 177 | Eu 59 | 0.0030 0.0011 0.0197 | 1.52 | 7.131 | 29 |
| 178 | Eu 60 | 0.0200 0.0000 −0.0000 | 1.41 | 8.206 | 30 |
| 179 | Eu 60 | 0.0084 0.0182 −0.0000 | 1.71 | 9.118 | 29 |
| 180 | Eu 60 | 0.0030 0.0011 0.0197 | 1.37 | 7.671 | 29 |
| 181 | O 1 | −0.0200 −0.0000 0.0000 | 2.42 | 11.863 | 30 |
| 182 | O 1 | −0.0084 −0.0182 0.0000 | 3.20 | 15.786 | 29 |
| 183 | O 1 | −0.0030 −0.0011 −0.0197 | 2.06 | 10.817 | 29 |
| 184 | O 2 | −0.0200 −0.0000 0.0000 | 0.69 | 3.557 | 29 |
| 185 | O 2 | −0.0084 −0.0182 0.0000 | 1.38 | 6.604 | 29 |
| 186 | O 2 | −0.0030 −0.0011 −0.0197 | 5.52 | 28.235 | 29 |
| 187 | O 3 | −0.0200 −0.0000 0.0000 | 4.20 | 20.443 | 29 |
| 188 | O 3 | −0.0084 −0.0182 0.0000 | 1.06 | 5.276 | 29 |
| 189 | O 3 | −0.0030 −0.0011 −0.0197 | 1.81 | 9.159 | 29 |
| 190 | O 4 | −0.0200 −0.0000 0.0000 | 0.79 | 3.557 | 29 |
| 191 | O 4 | −0.0084 −0.0182 0.0000 | 1.37 | 6.469 | 29 |
| 192 | O 4 | −0.0030 −0.0011 −0.0197 | 5.25 | 25.917 | 29 |
| 193 | O 5 | −0.0200 −0.0000 0.0000 | 2.52 | 12.921 | 29 |
| 194 | O 5 | −0.0084 −0.0182 0.0000 | 5.63 | 28.827 | 29 |
| 195 | O 5 | −0.0030 −0.0011 −0.0197 | 1.20 | 6.049 | 29 |
| 196 | O 6 | −0.0200 −0.0000 0.0000 | 2.61 | 12.717 | 29 |
| 197 | O 6 | −0.0084 −0.0182 0.0000 | 3.20 | 15.733 | 29 |
| 198 | O 6 | −0.0030 −0.0011 −0.0197 | 2.14 | 11.131 | 29 |
| 199 | O 7 | −0.0200 −0.0000 0.0000 | 2.61 | 12.947 | 29 |
| 200 | O 7 | −0.0084 −0.0182 0.0000 | 5.22 | 25.509 | 29 |
| 201 | O 7 | −0.0030 −0.0011 −0.0197 | 1.25 | 6.168 | 29 |
| 202 | O 8 | −0.0200 −0.0000 0.0000 | 1.40 | 6.958 | 29 |
| 203 | O 8 | −0.0084 −0.0182 0.0000 | 4.27 | 20.670 | 29 |
| 204 | O 8 | −0.0030 −0.0011 −0.0197 | 2.56 | 12.805 | 29 |
| 205 | O 9 | −0.0200 −0.0000 0.0000 | 2.33 | 11.110 | 29 |
| 206 | O 9 | −0.0084 −0.0182 0.0000 | 1.51 | 7.474 | 29 |
| 207 | O 9 | −0.0030 −0.0011 −0.0197 | 4.19 | 20.444 | 29 |
| 208 | O 10 | −0.0200 −0.0000 0.0000 | 4.43 | 22.594 | 29 |
| 209 | O 10 | −0.0084 −0.0182 0.0000 | 1.16 | 5.257 | 29 |
| 210 | O 10 | −0.0030 −0.0011 −0.0197 | 1.79 | 9.010 | 29 |
| 211 | O 11 | −0.0200 −0.0000 0.0000 | 1.29 | 7.034 | 29 |
| 212 | O 11 | −0.0084 −0.0182 0.0000 | 3.87 | 19.028 | 29 |
| 213 | O 11 | −0.0030 −0.0011 −0.0197 | 2.60 | 12.934 | 29 |
| 214 | O 12 | −0.0200 −0.0000 0.0000 | 2.37 | 11.768 | 29 |
| 215 | O 12 | −0.0084 −0.0182 0.0000 | 1.55 | 7.879 | 29 |
| 216 | O 12 | −0.0030 −0.0011 −0.0197 | 4.48 | 23.580 | 29 |
| 217 | O 13 | −0.0200 −0.0000 0.0000 | 2.50 | 12.874 | 29 |
| 218 | O 13 | −0.0084 −0.0182 0.0000 | 2.74 | 14.190 | 29 |
| 219 | O 13 | −0.0030 −0.0011 −0.0197 | 2.26 | 11.054 | 29 |
| 220 | O 14 | −0.0200 −0.0000 0.0000 | 0.81 | 4.591 | 29 |
| 221 | O 14 | −0.0084 −0.0182 0.0000 | 1.31 | 7.238 | 29 |
| 222 | O 14 | −0.0030 −0.0011 −0.0197 | 5.19 | 26.100 | 29 |
| 223 | O 15 | −0.0200 −0.0000 0.0000 | 4.30 | 21.098 | 29 |
| 224 | O 15 | −0.0084 −0.0182 0.0000 | 1.11 | 5.508 | 29 |
| 225 | O 15 | −0.0030 −0.0011 −0.0197 | 2.01 | 10.497 | 29 |
| 226 | O 16 | −0.0200 −0.0000 0.0000 | 0.71 | 3.649 | 29 |
| 227 | O 16 | −0.0084 −0.0182 0.0000 | 1.24 | 6.544 | 29 |
| 228 | O 16 | −0.0030 −0.0011 −0.0197 | 4.79 | 23.320 | 29 |
| 229 | O 17 | −0.0200 −0.0000 0.0000 | 3.05 | 15.135 | 29 |
| 230 | O 17 | −0.0084 −0.0182 0.0000 | 6.61 | 33.735 | 29 |
| 231 | O 17 | −0.0030 −0.0011 −0.0197 | 1.12 | 5.586 | 29 |
| 232 | O 18 | −0.0200 −0.0000 0.0000 | 2.95 | 15.159 | 29 |
| 233 | O 18 | −0.0084 −0.0182 0.0000 | 3.84 | 19.477 | 29 |
| 234 | O 18 | −0.0030 −0.0011 −0.0197 | 1.60 | 7.215 | 29 |
| 235 | O 19 | −0.0200 −0.0000 0.0000 | 2.73 | 13.824 | 29 |
| 236 | O 19 | −0.0084 −0.0182 0.0000 | 5.93 | 29.325 | 29 |
| 237 | O 19 | −0.0030 −0.0011 −0.0197 | 1.23 | 5.807 | 29 |
| 238 | O 20 | −0.0200 −0.0000 0.0000 | 1.42 | 6.680 | 29 |
| 239 | O 20 | −0.0084 −0.0182 0.0000 | 4.26 | 21.723 | 29 |
| 240 | O 20 | −0.0030 −0.0011 −0.0197 | 2.03 | 10.161 | 29 |
| 241 | O 21 | −0.0200 −0.0000 0.0000 | 2.69 | 13.420 | 29 |
| 242 | O 21 | −0.0084 −0.0182 0.0000 | 1.46 | 7.236 | 29 |
| 243 | O 21 | −0.0030 −0.0011 −0.0197 | 4.62 | 22.092 | 29 |
| 244 | O 22 | −0.0200 −0.0000 0.0000 | 4.67 | 24.038 | 29 |
| 245 | O 22 | −0.0084 −0.0182 0.0000 | 1.06 | 5.446 | 29 |
| 246 | O 22 | −0.0030 −0.0011 −0.0197 | 1.93 | 9.451 | 29 |
| 247 | O 23 | −0.0200 −0.0000 0.0000 | 1.34 | 6.718 | 29 |
| 248 | O 23 | −0.0084 −0.0182 0.0000 | 4.07 | 20.433 | 29 |
| 249 | O 23 | −0.0030 −0.0011 −0.0197 | 2.08 | 10.301 | 29 |
| 250 | O 24 | −0.0200 −0.0000 0.0000 | 2.99 | 15.031 | 29 |
| 251 | O 24 | −0.0084 −0.0182 0.0000 | 1.43 | 7.097 | 29 |
| 252 | O 24 | −0.0030 −0.0011 −0.0197 | 4.71 | 23.706 | 29 |
| 253 | O 25 | −0.0200 −0.0000 0.0000 | 3.29 | 16.570 | 29 |
| 254 | O 25 | −0.0084 −0.0182 0.0000 | 4.30 | 22.063 | 29 |
| 255 | O 25 | −0.0030 −0.0011 −0.0197 | 1.36 | 6.978 | 29 |
| 256 | O 26 | −0.0200 −0.0000 0.0000 | 0.76 | 3.611 | 29 |
| 257 | O 26 | −0.0084 −0.0182 0.0000 | 1.41 | 6.675 | 29 |
| 258 | O 26 | −0.0030 −0.0011 −0.0197 | 4.94 | 25.427 | 29 |
| 259 | O 27 | −0.0200 −0.0000 0.0000 | 4.23 | 20.666 | 29 |
| 260 | O 27 | −0.0084 −0.0182 0.0000 | 0.94 | 4.908 | 29 |
| 261 | O 27 | −0.0030 −0.0011 −0.0197 | 1.82 | 9.245 | 30 |
| 262 | O 28 | −0.0200 −0.0000 0.0000 | 0.80 | 4.350 | 29 |
| 263 | O 28 | −0.0084 −0.0182 0.0000 | 1.41 | 7.076 | 29 |
| 264 | O 28 | −0.0030 −0.0011 −0.0197 | 4.71 | 23.275 | 29 |
| 265 | O 29 | −0.0200 −0.0000 0.0000 | 2.70 | 13.533 | 29 |
| 266 | O 29 | −0.0084 −0.0182 0.0000 | 5.79 | 29.808 | 29 |
| 267 | O 29 | −0.0030 −0.0011 −0.0197 | 1.26 | 5.777 | 29 |
| 268 | O 30 | −0.0200 −0.0000 0.0000 | 2.68 | 13.100 | 29 |
| 269 | O 30 | −0.0084 −0.0182 0.0000 | 2.83 | 13.607 | 29 |
| 270 | O 30 | −0.0030 −0.0011 −0.0197 | 2.32 | 11.659 | 29 |
| 271 | O 31 | −0.0200 −0.0000 0.0000 | 2.86 | 14.034 | 29 |
| 272 | O 31 | −0.0084 −0.0182 0.0000 | 5.68 | 27.999 | 29 |
| 273 | O 31 | −0.0030 −0.0011 −0.0197 | 0.99 | 5.659 | 29 |
| 274 | O 32 | −0.0200 −0.0000 0.0000 | 1.23 | 6.308 | 29 |
| 275 | O 32 | −0.0084 −0.0182 0.0000 | 3.90 | 20.274 | 29 |
| 276 | O 32 | −0.0030 −0.0011 −0.0197 | 1.97 | 9.949 | 29 |
| 277 | O 33 | −0.0200 −0.0000 0.0000 | 3.14 | 15.213 | 29 |
| 278 | O 33 | −0.0084 −0.0182 0.0000 | 1.46 | 6.997 | 29 |
| 279 | O 33 | −0.0030 −0.0011 −0.0197 | 4.62 | 22.721 | 29 |
| 280 | O 34 | −0.0200 −0.0000 0.0000 | 4.15 | 21.355 | 30 |
| 281 | O 34 | −0.0084 −0.0182 0.0000 | 1.13 | 5.597 | 29 |
| 282 | O 34 | −0.0030 −0.0011 −0.0197 | 2.10 | 10.105 | 30 |
| 283 | O 35 | −0.0200 −0.0000 0.0000 | 1.29 | 6.565 | 29 |
| 284 | O 35 | −0.0084 −0.0182 0.0000 | 3.67 | 17.821 | 30 |
| 285 | O 35 | −0.0030 −0.0011 −0.0197 | 1.80 | 9.065 | 29 |
| 286 | O 36 | −0.0200 −0.0000 0.0000 | 2.63 | 13.876 | 29 |
| 287 | O 36 | −0.0084 −0.0182 0.0000 | 1.43 | 7.410 | 29 |
| 288 | O 36 | −0.0030 −0.0011 −0.0197 | 4.57 | 23.481 | 29 |
| 289 | Se 37 | −0.0200 −0.0000 0.0000 | 6.28 | 31.866 | 29 |
| 290 | Se 37 | −0.0084 −0.0182 0.0000 | 7.06 | 35.679 | 29 |
| 291 | Se 37 | −0.0030 −0.0011 −0.0197 | 7.28 | 35.828 | 30 |
| 292 | Se 38 | −0.0200 −0.0000 0.0000 | 5.95 | 29.864 | 29 |
| 293 | Se 38 | −0.0084 −0.0182 0.0000 | 7.64 | 39.019 | 29 |
| 294 | Se 38 | −0.0030 −0.0011 −0.0197 | 7.66 | 38.247 | 29 |
| 295 | Se 39 | −0.0200 −0.0000 0.0000 | 6.40 | 32.653 | 29 |
| 296 | Se 39 | −0.0084 −0.0182 0.0000 | 7.53 | 37.108 | 29 |
| 297 | Se 39 | −0.0030 −0.0011 −0.0197 | 7.02 | 34.464 | 29 |
| 298 | Se 40 | −0.0200 −0.0000 0.0000 | 6.87 | 35.140 | 29 |
| 299 | Se 40 | −0.0084 −0.0182 0.0000 | 6.76 | 33.398 | 29 |
| 300 | Se 40 | −0.0030 −0.0011 −0.0197 | 7.48 | 37.303 | 29 |
| 301 | Se 41 | −0.0200 −0.0000 0.0000 | 6.37 | 30.720 | 29 |
| 302 | Se 41 | −0.0084 −0.0182 0.0000 | 6.31 | 31.671 | 29 |
| 303 | Se 41 | −0.0030 −0.0011 −0.0197 | 6.97 | 34.554 | 29 |
| 304 | Se 42 | −0.0200 −0.0000 0.0000 | 6.42 | 31.523 | 29 |
| 305 | Se 42 | −0.0084 −0.0182 0.0000 | 7.22 | 36.926 | 29 |
| 306 | Se 42 | −0.0030 −0.0011 −0.0197 | 6.85 | 35.229 | 29 |
| 307 | Se 43 | −0.0200 −0.0000 0.0000 | 6.69 | 32.873 | 29 |
| 308 | Se 43 | −0.0084 −0.0182 0.0000 | 7.06 | 34.039 | 30 |
| 309 | Se 43 | −0.0030 −0.0011 −0.0197 | 6.66 | 33.188 | 29 |
| 310 | Se 44 | −0.0200 −0.0000 0.0000 | 6.71 | 33.785 | 29 |
| 311 | Se 44 | −0.0084 −0.0182 0.0000 | 7.56 | 38.127 | 29 |
| 312 | Se 44 | −0.0030 −0.0011 −0.0197 | 6.93 | 35.680 | 29 |
| 313 | Se 45 | −0.0200 −0.0000 0.0000 | 6.98 | 33.910 | 29 |
| 314 | Se 45 | −0.0084 −0.0182 0.0000 | 7.75 | 38.334 | 29 |
| 315 | Se 45 | −0.0030 −0.0011 −0.0197 | 7.31 | 35.092 | 29 |
| 316 | Se 46 | −0.0200 −0.0000 0.0000 | 6.26 | 30.543 | 29 |
| 317 | Se 46 | −0.0084 −0.0182 0.0000 | 7.97 | 40.339 | 29 |
| 318 | Se 46 | −0.0030 −0.0011 −0.0197 | 6.86 | 34.994 | 29 |
| 319 | Se 47 | −0.0200 −0.0000 0.0000 | 6.37 | 32.413 | 29 |
| 320 | Se 47 | −0.0084 −0.0182 0.0000 | 6.90 | 33.672 | 29 |
| 321 | Se 47 | −0.0030 −0.0011 −0.0197 | 6.66 | 32.360 | 29 |
| 322 | Se 48 | −0.0200 −0.0000 0.0000 | 6.38 | 32.791 | 29 |
| 323 | Se 48 | −0.0084 −0.0182 0.0000 | 6.46 | 32.645 | 29 |
| 324 | Se 48 | −0.0030 −0.0011 −0.0197 | 7.31 | 37.641 | 29 |
| 325 | Sr 49 | −0.0200 −0.0000 0.0000 | 1.63 | 8.108 | 29 |
| 326 | Sr 49 | −0.0084 −0.0182 0.0000 | 1.44 | 7.066 | 29 |
| 327 | Sr 49 | −0.0030 −0.0011 −0.0197 | 1.55 | 7.738 | 29 |
| 328 | Sr 50 | −0.0200 −0.0000 0.0000 | 1.59 | 8.050 | 29 |
| 329 | Sr 50 | −0.0084 −0.0182 0.0000 | 1.69 | 8.592 | 29 |
| 330 | Sr 50 | −0.0030 −0.0011 −0.0197 | 1.58 | 7.920 | 29 |
| 331 | Sr 51 | −0.0200 −0.0000 0.0000 | 1.44 | 7.123 | 29 |
| 332 | Sr 51 | −0.0084 −0.0182 0.0000 | 1.81 | 8.848 | 29 |
| 333 | Sr 51 | −0.0030 −0.0011 −0.0197 | 1.48 | 7.599 | 29 |
| 334 | Sr 52 | −0.0200 −0.0000 0.0000 | 1.52 | 7.711 | 29 |
| 335 | Sr 52 | −0.0084 −0.0182 0.0000 | 1.52 | 7.643 | 29 |
| 336 | Sr 52 | −0.0030 −0.0011 −0.0197 | 1.61 | 7.846 | 29 |
| 337 | Cd 53 | −0.0200 −0.0000 0.0000 | 1.41 | 7.124 | 29 |
| 338 | Cd 53 | −0.0084 −0.0182 0.0000 | 1.70 | 8.735 | 29 |
| 339 | Cd 53 | −0.0030 −0.0011 −0.0197 | 0.92 | 4.985 | 29 |
| 340 | Cd 54 | −0.0200 −0.0000 0.0000 | 1.41 | 7.153 | 29 |
| 341 | Cd 54 | −0.0084 −0.0182 0.0000 | 1.65 | 8.451 | 29 |
| 342 | Cd 54 | −0.0030 −0.0011 −0.0197 | 1.08 | 4.857 | 29 |
| 343 | Cd 55 | −0.0200 −0.0000 0.0000 | 1.24 | 6.217 | 29 |
| 344 | Cd 55 | −0.0084 −0.0182 0.0000 | 1.34 | 6.829 | 29 |
| 345 | Cd 55 | −0.0030 −0.0011 −0.0197 | 1.24 | 6.182 | 29 |
| 346 | Cd 56 | −0.0200 −0.0000 0.0000 | 1.23 | 6.085 | 29 |
| 347 | Cd 56 | −0.0084 −0.0182 0.0000 | 1.30 | 6.398 | 29 |
| 348 | Cd 56 | −0.0030 −0.0011 −0.0197 | 1.28 | 6.342 | 29 |
| 349 | Eu 57 | −0.0200 −0.0000 0.0000 | 1.56 | 7.670 | 29 |
| 350 | Eu 57 | −0.0084 −0.0182 0.0000 | 1.50 | 7.347 | 29 |
| 351 | Eu 57 | −0.0030 −0.0011 −0.0197 | 1.49 | 7.881 | 30 |
| 352 | Eu 58 | −0.0200 −0.0000 0.0000 | 1.40 | 7.276 | 29 |
| 353 | Eu 58 | −0.0084 −0.0182 0.0000 | 1.59 | 8.102 | 29 |
| 354 | Eu 58 | −0.0030 −0.0011 −0.0197 | 1.61 | 8.060 | 29 |
| 355 | Eu 59 | −0.0200 −0.0000 0.0000 | 1.47 | 7.618 | 29 |
| 356 | Eu 59 | −0.0084 −0.0182 0.0000 | 1.78 | 9.321 | 30 |
| 357 | Eu 59 | −0.0030 −0.0011 −0.0197 | 1.35 | 7.248 | 29 |
| 358 | Eu 60 | −0.0200 −0.0000 0.0000 | 1.85 | 8.062 | 29 |
| 359 | Eu 60 | −0.0084 −0.0182 0.0000 | 1.92 | 9.016 | 29 |
| 360 | Eu 60 | −0.0030 −0.0011 −0.0197 | 1.70 | 7.636 | 30 |

## The run that the report quotes

```
DAV:  23    -0.796144416432E+03   -0.50924E-04   -0.31529E-04 19176   0.445E-02    0.697E-02
DAV:  24    -0.796144433978E+03   -0.17546E-04   -0.17543E-04 18392   0.322E-02    0.420E-02
DAV:  25    -0.796144441271E+03   -0.72930E-05   -0.10531E-04 16624   0.248E-02    0.287E-02
DAV:  26    -0.796144446325E+03   -0.50540E-05   -0.62264E-05 12336   0.172E-02    0.159E-02
DAV:  27    -0.796144448975E+03   -0.26507E-05   -0.37712E-05  9456   0.119E-02    0.115E-02
DAV:  28    -0.796144450915E+03   -0.19392E-05   -0.24429E-05  8736   0.939E-03    0.775E-03
DAV:  29    -0.796144451990E+03   -0.10755E-05   -0.15504E-05  7976   0.745E-03
   1 F= -.79614445E+03 E0= -.79614445E+03  d E =-.449566E-06  mag=    28.0000
```

```
  FREE ENERGIE OF THE ION-ELECTRON SYSTEM (eV)
  ---------------------------------------------------
  free  energy   TOTEN  =      -796.14445199 eV

  energy  without entropy=     -796.14445154  energy(sigma->0) =     -796.14445177
 POSITION                                       TOTAL-FORCE (eV/Angst)
 -----------------------------------------------------------------------------------
      7.35656      0.78074      7.69679         0.004513      0.000819     -0.009036
      7.04403      2.12357      0.55776        -0.001409      0.002313      0.001383
      7.21925      3.68365      9.18642         0.008973     -0.001279     -0.000893
      3.08343      4.09991      6.55368         0.041927      0.027599     -0.555025
      4.68137      1.61614      5.98115        -0.009538      0.009204     -0.003371
      4.40013      6.03571     10.09756         0.007974      0.008249     -0.006765
      5.39376      4.64134      1.11507         0.000551      0.001108      0.002550
      4.68575      2.18692      2.69881        -0.000075      0.013541      0.004613
      3.74997      1.19321      0.45460         0.008170     -0.005253      0.005189
      4.53488      3.08306      8.64419        -0.081290      0.036482     -0.087237
      5.43684      4.06813      4.38802        -0.010442      0.003685      0.004706
      6.33459      5.03714      6.65959        -0.004663      0.001597     -0.013638
     10.99266      3.24173      0.52886        -0.012695     -0.004467      0.016761
     11.90482      5.09554      4.02807        -0.006471     -0.006785      0.017446
     10.71690      6.23722      1.93008         0.002873     -0.000855      0.000229
      8.15448      7.16780     10.26029        -0.001051     -0.004471      0.003644
      9.68342      4.43321      9.49135        -0.004204     -0.003415     -0.001271
      7.64936      8.47950      2.68306        -0.006340     -0.005975      0.012437
     10.50321      8.08506      4.57891        -0.001824     -0.006709      0.007128
      9.57254      5.39477      5.92998         0.012353     -0.001460      0.003352
      8.50947      3.96353      4.03799         0.004505      0.000015      0.011721
      7.79079      5.41881      1.59567        -0.001716     -0.000390      0.005220
     10.51309      7.07326      8.23762         0.001029     -0.006361     -0.004792
     11.59046      8.44595     10.15145         0.001056      0.000503      0.001293
      6.48115      6.54088      4.45223        -0.007376     -0.005456      0.002592
      7.62190      8.41967      7.57713         0.002667      0.003488     -0.009292
      2.27772      0.80511      5.52914         0.000636      0.003484     -0.001045
      7.67254      1.15400      3.03524        -0.003926      0.000381      0.002357
      3.64563      6.95460      2.53883        -0.000394     -0.005107      0.008084
      8.58993      3.00171      6.58214         0.006978      0.006769     -0.004875
     11.55579      2.34138      8.31400        -0.028265     -0.053234     -0.080173
      5.27033      8.51995      9.60888        -0.002780     -0.002583     -0.002767
     13.66585      7.19727      7.66169        -0.002063     -0.001392     -0.009679
     12.91850      8.83315      5.14949        -0.003098     -0.001179      0.003821
      0.55891      0.81798      1.17064        -0.002220     -0.000185      0.002130
      1.63432      2.22480      3.06531        -0.001590     -0.000672      0.008308
     10.50259      8.67072      8.87027        -0.009432      0.005584      0.006814
      2.99245      3.75751      8.19156         0.090731     -0.026485      0.769434
      8.76653      3.02160      9.60870        -0.002854      0.007438      0.001246
      5.28637      6.92492      8.94666        -0.007724     -0.002147      0.018412
     10.05391      2.47466      1.73646         0.015479      0.007062     -0.021834
      6.27400      6.10650      1.16081         0.001498     -0.002054     -0.008231
     12.21680      5.52081      2.40630         0.009087      0.005880     -0.017022
      4.67422      0.72846      1.81647        -0.000131     -0.003985     -0.015214
      5.42634      5.51087      5.29462         0.026576      0.006946      0.004941
      7.36035      0.76875      4.67053         0.006217      0.004191     -0.004972
      7.85105      8.89524      5.95449        -0.001819     -0.006253      0.008639
      9.53801      3.75856      5.37001        -0.021733     -0.009760     -0.012189
      8.25484      5.88945      8.02316        -0.000002      0.001076      0.007317
      8.85805      6.45639      3.65617        -0.000571      0.000848     -0.005238
     11.31183      5.93317     10.52754         0.009334     -0.014673     -0.016017
     11.83692      6.56147      6.11149        -0.008432      0.032740     -0.001975
      5.46225      3.99068     10.68572        -0.018684     -0.005933     -0.022960
      6.28631      2.81629      7.12969        -0.005261     -0.005013      0.026957
      6.74802      3.32610      2.59108         0.000211     -0.003396     -0.006598
      3.37362      2.92571      4.49307         0.003626     -0.013894     -0.035446
      3.50770      0.90948      9.80865         0.003889      0.026570     -0.009822
     11.77759      8.46187      0.97529        -0.002634      0.000076     -0.002565
      9.89078      0.91884      7.29302        -0.009086     -0.010518     -0.000718
      5.28785      8.53019      3.45488         0.010942      0.003690      0.001941
 -----------------------------------------------------------------------------------
    total drift:                                0.000261     -0.000661      0.003785
```

## Frequencies at the wave vectors that the supercell holds, in THz
